# Phonons of S1289 in DFT: KRbTlV3Cl9

Calculated with VASP (r²SCAN+rVV10) and phonopy.

## The displacements

| Run | Atom | Displacement (Å) | Energy above the undisplaced cell (meV) | Restoring force over displacement (eV/Å²) | Electronic steps |
| --- | --- | --- | --- | --- | --- |
| 1 | Cl 1 | 0.0200 0.0000 0.0000 | 1.02 | 5.022 | 30 |
| 2 | Cl 1 | 0.0080 0.0184 0.0000 | 0.90 | 4.527 | 34 |
| 3 | Cl 1 | 0.0021 0.0046 0.0194 | 0.98 | 5.316 | 29 |
| 5 | Cl 2 | 0.0080 0.0184 0.0000 | 0.94 | 4.657 | 38 |
| 6 | Cl 2 | 0.0021 0.0046 0.0194 | 1.04 | 5.439 | 35 |
| 7 | Cl 3 | 0.0200 0.0000 0.0000 | 1.01 | 5.066 | 40 |
| 8 | Cl 3 | 0.0080 0.0184 0.0000 | 0.93 | 4.623 | 35 |
| 10 | Cl 4 | 0.0200 0.0000 0.0000 | 1.04 | 5.290 | 33 |
| 11 | Cl 4 | 0.0080 0.0184 0.0000 | 0.92 | 4.674 | 34 |
| 12 | Cl 4 | 0.0021 0.0046 0.0194 | 1.09 | 5.227 | 34 |
| 13 | Cl 5 | 0.0200 0.0000 0.0000 | 1.03 | 5.096 | 34 |
| 14 | Cl 5 | 0.0080 0.0184 0.0000 | 1.10 | 5.499 | 34 |
| 15 | Cl 5 | 0.0021 0.0046 0.0194 | 0.71 | 3.522 | 37 |
| 16 | Cl 6 | 0.0200 0.0000 0.0000 | 0.94 | 4.752 | 29 |
| 17 | Cl 6 | 0.0080 0.0184 0.0000 | 1.10 | 5.349 | 34 |
| 18 | Cl 6 | 0.0021 0.0046 0.0194 | 0.56 | 3.225 | 38 |
| 19 | Cl 7 | 0.0200 0.0000 0.0000 | 1.07 | 5.238 | 36 |
| 20 | Cl 7 | 0.0080 0.0184 0.0000 | 1.12 | 5.572 | 36 |
| 21 | Cl 7 | 0.0021 0.0046 0.0194 | 0.73 | 3.798 | 35 |
| 22 | Cl 8 | 0.0200 0.0000 0.0000 | 0.99 | 4.943 | 33 |
| 23 | Cl 8 | 0.0080 0.0184 0.0000 | 1.07 | 5.349 | 30 |
| 24 | Cl 8 | 0.0021 0.0046 0.0194 | 0.80 | 3.374 | 34 |
| 25 | Cl 9 | 0.0200 0.0000 0.0000 | 0.71 | 3.442 | 33 |
| 26 | Cl 9 | 0.0080 0.0184 0.0000 | 0.60 | 2.788 | 35 |
| 27 | Cl 9 | 0.0021 0.0046 0.0194 | 1.08 | 5.550 | 34 |
| 28 | Cl 10 | 0.0200 0.0000 0.0000 | 0.66 | 3.074 | 37 |
| 29 | Cl 10 | 0.0080 0.0184 0.0000 | 0.55 | 2.767 | 40 |
| 30 | Cl 10 | 0.0021 0.0046 0.0194 | 1.02 | 5.209 | 32 |
| 31 | Cl 11 | 0.0200 0.0000 0.0000 | 0.66 | 3.167 | 29 |
| 32 | Cl 11 | 0.0080 0.0184 0.0000 | 0.55 | 2.697 | 33 |
| 33 | Cl 11 | 0.0021 0.0046 0.0194 | 1.11 | 5.289 | 35 |
| 34 | Cl 12 | 0.0200 0.0000 0.0000 | 0.62 | 3.015 | 32 |
| 35 | Cl 12 | 0.0080 0.0184 0.0000 | 0.52 | 2.615 | 32 |
| 36 | Cl 12 | 0.0021 0.0046 0.0194 | 1.03 | 5.288 | 35 |
| 37 | Cl 13 | 0.0200 0.0000 0.0000 | 1.00 | 4.993 | 30 |
| 38 | Cl 13 | 0.0080 0.0184 0.0000 | 0.86 | 4.509 | 29 |
| 39 | Cl 13 | 0.0021 0.0046 0.0194 | 0.99 | 5.081 | 35 |
| 40 | Cl 14 | 0.0200 0.0000 0.0000 | 1.02 | 5.230 | 35 |
| 42 | Cl 14 | 0.0021 0.0046 0.0194 | 1.09 | 5.568 | 34 |
| 43 | Cl 15 | 0.0200 0.0000 0.0000 | 1.00 | 5.036 | 34 |
| 44 | Cl 15 | 0.0080 0.0184 0.0000 | 0.91 | 4.524 | 36 |
| 45 | Cl 15 | 0.0021 0.0046 0.0194 | 1.03 | 5.109 | 33 |
| 46 | Cl 16 | 0.0200 0.0000 0.0000 | 1.07 | 5.334 | 40 |
| 47 | Cl 16 | 0.0080 0.0184 0.0000 | 0.94 | 4.683 | 34 |
| 48 | Cl 16 | 0.0021 0.0046 0.0194 | 1.08 | 5.162 | 48 |
| 49 | Cl 17 | 0.0200 0.0000 0.0000 | 0.99 | 5.014 | 32 |
| 50 | Cl 17 | 0.0080 0.0184 0.0000 | 1.07 | 5.445 | 36 |
| 51 | Cl 17 | 0.0021 0.0046 0.0194 | 0.70 | 3.311 | 40 |
| 52 | Cl 18 | 0.0200 0.0000 0.0000 | 0.99 | 4.964 | 35 |
| 53 | Cl 18 | 0.0080 0.0184 0.0000 | 1.12 | 5.653 | 33 |
| 54 | Cl 18 | 0.0021 0.0046 0.0194 | 0.59 | 3.557 | 43 |
| 56 | Cl 19 | 0.0080 0.0184 0.0000 | 1.06 | 5.395 | 30 |
| 57 | Cl 19 | 0.0021 0.0046 0.0194 | 0.66 | 3.464 | 32 |
| 58 | Cl 20 | 0.0200 0.0000 0.0000 | 0.96 | 4.928 | 40 |
| 59 | Cl 20 | 0.0080 0.0184 0.0000 | 1.07 | 5.423 | 33 |
| 60 | Cl 20 | 0.0021 0.0046 0.0194 | 0.83 | 3.591 | 36 |
| 61 | Cl 21 | 0.0200 0.0000 0.0000 | 0.81 | 3.522 | 35 |
| 62 | Cl 21 | 0.0080 0.0184 0.0000 | 0.59 | 2.880 | 34 |
| 63 | Cl 21 | 0.0021 0.0046 0.0194 | 1.10 | 5.787 | 30 |
| 64 | Cl 22 | 0.0200 0.0000 0.0000 | 0.62 | 3.329 | 43 |
| 65 | Cl 22 | 0.0080 0.0184 0.0000 | 0.51 | 2.668 | 33 |
| 66 | Cl 22 | 0.0021 0.0046 0.0194 | 1.00 | 5.156 | 35 |
| 67 | Cl 23 | 0.0200 0.0000 0.0000 | 0.71 | 3.394 | 36 |
| 68 | Cl 23 | 0.0080 0.0184 0.0000 | 0.59 | 2.880 | 33 |
| 69 | Cl 23 | 0.0021 0.0046 0.0194 | 1.14 | 5.472 | 34 |
| 70 | Cl 24 | 0.0200 0.0000 0.0000 | 0.58 | 3.020 | 29 |
| 71 | Cl 24 | 0.0080 0.0184 0.0000 | 0.54 | 2.741 | 33 |
| 72 | Cl 24 | 0.0021 0.0046 0.0194 | 1.14 | 5.671 | 33 |
| 73 | Cl 25 | 0.0200 0.0000 0.0000 | 1.00 | 5.022 | 35 |
| 74 | Cl 25 | 0.0080 0.0184 0.0000 | 0.93 | 4.615 | 29 |
| 75 | Cl 25 | 0.0021 0.0046 0.0194 | 1.02 | 5.146 | 33 |
| 76 | Cl 26 | 0.0200 0.0000 0.0000 | 1.07 | 5.319 | 35 |
| 77 | Cl 26 | 0.0080 0.0184 0.0000 | 0.92 | 4.586 | 35 |
| 78 | Cl 26 | 0.0021 0.0046 0.0194 | 1.11 | 5.651 | 35 |
| 79 | Cl 27 | 0.0200 0.0000 0.0000 | 1.00 | 4.984 | 32 |
| 80 | Cl 27 | 0.0080 0.0184 0.0000 | 0.94 | 4.645 | 35 |
| 81 | Cl 27 | 0.0021 0.0046 0.0194 | 1.13 | 5.373 | 33 |
| 82 | Cl 28 | 0.0200 0.0000 0.0000 | 1.06 | 5.322 | 33 |
| 83 | Cl 28 | 0.0080 0.0184 0.0000 | 0.96 | 4.722 | 35 |
| 84 | Cl 28 | 0.0021 0.0046 0.0194 | 1.09 | 5.218 | 34 |
| 85 | Cl 29 | 0.0200 0.0000 0.0000 | 1.03 | 5.026 | 30 |
| 86 | Cl 29 | 0.0080 0.0184 0.0000 | 1.07 | 5.313 | 34 |
| 87 | Cl 29 | 0.0021 0.0046 0.0194 | 0.72 | 3.393 | 34 |
| 88 | Cl 30 | 0.0200 0.0000 0.0000 | 0.97 | 5.078 | 33 |
| 89 | Cl 30 | 0.0080 0.0184 0.0000 | 1.09 | 5.484 | 30 |
| 90 | Cl 30 | 0.0021 0.0046 0.0194 | 0.58 | 3.707 | 29 |
| 91 | Cl 31 | 0.0200 0.0000 0.0000 | 1.01 | 5.230 | 31 |
| 92 | Cl 31 | 0.0080 0.0184 0.0000 | 1.09 | 5.358 | 34 |
| 93 | Cl 31 | 0.0021 0.0046 0.0194 | 0.61 | 3.191 | 34 |
| 94 | Cl 32 | 0.0200 0.0000 0.0000 | 0.98 | 5.015 | 33 |
| 95 | Cl 32 | 0.0080 0.0184 0.0000 | 1.07 | 5.397 | 32 |
| 96 | Cl 32 | 0.0021 0.0046 0.0194 | 0.78 | 3.387 | 33 |
| 97 | Cl 33 | 0.0200 0.0000 0.0000 | 0.62 | 3.107 | 37 |
| 98 | Cl 33 | 0.0080 0.0184 0.0000 | 0.53 | 2.760 | 35 |
| 99 | Cl 33 | 0.0021 0.0046 0.0194 | 1.04 | 5.486 | 29 |
| 100 | Cl 34 | 0.0200 0.0000 0.0000 | 0.71 | 3.252 | 33 |
| 101 | Cl 34 | 0.0080 0.0184 0.0000 | 0.58 | 2.626 | 37 |
| 102 | Cl 34 | 0.0021 0.0046 0.0194 | 1.00 | 5.098 | 35 |
| 103 | Cl 35 | 0.0200 0.0000 0.0000 | 0.60 | 3.214 | 34 |
| 104 | Cl 35 | 0.0080 0.0184 0.0000 | 0.54 | 2.765 | 33 |
| 105 | Cl 35 | 0.0021 0.0046 0.0194 | 1.08 | 5.227 | 36 |
| 106 | Cl 36 | 0.0200 0.0000 0.0000 | 0.57 | 3.257 | 36 |
| 108 | Cl 36 | 0.0021 0.0046 0.0194 | 1.06 | 5.344 | 34 |
| 109 | K 37 | 0.0200 0.0000 0.0000 | 0.37 | 1.747 | 30 |
| 110 | K 37 | 0.0080 0.0184 0.0000 | 0.41 | 2.083 | 30 |
| 111 | K 37 | 0.0021 0.0046 0.0194 | 0.33 | 1.584 | 30 |
| 112 | K 38 | 0.0200 0.0000 0.0000 | 0.39 | 1.872 | 34 |
| 113 | K 38 | 0.0080 0.0184 0.0000 | 0.45 | 2.339 | 39 |
| 114 | K 38 | 0.0021 0.0046 0.0194 | 0.34 | 1.840 | 29 |
| 115 | K 39 | 0.0200 0.0000 0.0000 | 0.47 | 2.107 | 32 |
| 116 | K 39 | 0.0080 0.0184 0.0000 | 0.50 | 2.371 | 30 |
| 117 | K 39 | 0.0021 0.0046 0.0194 | 0.34 | 1.934 | 35 |
| 118 | K 40 | 0.0200 0.0000 0.0000 | 0.33 | 1.874 | 33 |
| 119 | K 40 | 0.0080 0.0184 0.0000 | 0.42 | 2.232 | 28 |
| 120 | K 40 | 0.0021 0.0046 0.0194 | 0.31 | 1.669 | 32 |
| 121 | V 41 | 0.0200 0.0000 0.0000 | 1.57 | 8.357 | 31 |
| 122 | V 41 | 0.0080 0.0184 0.0000 | 1.78 | 8.934 | 29 |
| 123 | V 41 | 0.0021 0.0046 0.0194 | 1.86 | 9.190 | 29 |
| 124 | V 42 | 0.0200 0.0000 0.0000 | 1.82 | 8.371 | 31 |
| 125 | V 42 | 0.0080 0.0184 0.0000 | 1.82 | 9.150 | 32 |
| 126 | V 42 | 0.0021 0.0046 0.0194 | 1.80 | 9.297 | 35 |
| 127 | V 43 | 0.0200 0.0000 0.0000 | 1.55 | 8.519 | 33 |
| 128 | V 43 | 0.0080 0.0184 0.0000 | 1.81 | 9.095 | 29 |
| 129 | V 43 | 0.0021 0.0046 0.0194 | 1.88 | 9.584 | 34 |
| 130 | V 44 | 0.0200 0.0000 0.0000 | 1.76 | 8.217 | 29 |
| 131 | V 44 | 0.0080 0.0184 0.0000 | 1.78 | 8.994 | 28 |
| 133 | V 45 | 0.0200 0.0000 0.0000 | 1.56 | 8.257 | 29 |
| 134 | V 45 | 0.0080 0.0184 0.0000 | 1.81 | 8.939 | 31 |
| 135 | V 45 | 0.0021 0.0046 0.0194 | 1.90 | 9.383 | 29 |
| 136 | V 46 | 0.0200 0.0000 0.0000 | 1.79 | 8.291 | 34 |
| 137 | V 46 | 0.0080 0.0184 0.0000 | 1.81 | 9.068 | 33 |
| 138 | V 46 | 0.0021 0.0046 0.0194 | 1.87 | 9.477 | 29 |
| 139 | V 47 | 0.0200 0.0000 0.0000 | 1.55 | 8.388 | 30 |
| 140 | V 47 | 0.0080 0.0184 0.0000 | 1.83 | 9.064 | 32 |
| 141 | V 47 | 0.0021 0.0046 0.0194 | 1.77 | 9.253 | 32 |
| 142 | V 48 | 0.0200 0.0000 0.0000 | 1.82 | 8.522 | 37 |
| 143 | V 48 | 0.0080 0.0184 0.0000 | 1.80 | 8.879 | 33 |
| 144 | V 48 | 0.0021 0.0046 0.0194 | 1.88 | 9.353 | 29 |
| 145 | V 49 | 0.0200 0.0000 0.0000 | 1.59 | 8.411 | 30 |
| 146 | V 49 | 0.0080 0.0184 0.0000 | 1.85 | 9.138 | 31 |
| 147 | V 49 | 0.0021 0.0046 0.0194 | 1.89 | 9.142 | 30 |
| 148 | V 50 | 0.0200 0.0000 0.0000 | 1.81 | 8.351 | 33 |
| 149 | V 50 | 0.0080 0.0184 0.0000 | 1.82 | 9.120 | 34 |
| 150 | V 50 | 0.0021 0.0046 0.0194 | 1.78 | 9.153 | 29 |
| 151 | V 51 | 0.0200 0.0000 0.0000 | 1.52 | 8.228 | 31 |
| 152 | V 51 | 0.0080 0.0184 0.0000 | 1.84 | 9.166 | 33 |
| 153 | V 51 | 0.0021 0.0046 0.0194 | 1.88 | 9.518 | 31 |
| 154 | V 52 | 0.0200 0.0000 0.0000 | 1.83 | 8.404 | 29 |
| 155 | V 52 | 0.0080 0.0184 0.0000 | 1.83 | 9.083 | 29 |
| 156 | V 52 | 0.0021 0.0046 0.0194 | 1.91 | 9.334 | 29 |
| 157 | Rb 53 | 0.0200 0.0000 0.0000 | 0.44 | 2.331 | 29 |
| 158 | Rb 53 | 0.0080 0.0184 0.0000 | 0.51 | 2.722 | 29 |
| 159 | Rb 53 | 0.0021 0.0046 0.0194 | 0.52 | 2.535 | 39 |
| 160 | Rb 54 | 0.0200 0.0000 0.0000 | 0.51 | 2.423 | 34 |
| 161 | Rb 54 | 0.0080 0.0184 0.0000 | 0.56 | 2.759 | 34 |
| 162 | Rb 54 | 0.0021 0.0046 0.0194 | 0.55 | 2.617 | 36 |
| 163 | Rb 55 | 0.0200 0.0000 0.0000 | 0.49 | 2.557 | 34 |
| 164 | Rb 55 | 0.0080 0.0184 0.0000 | 0.63 | 2.988 | 29 |
| 165 | Rb 55 | 0.0021 0.0046 0.0194 | 0.51 | 2.579 | 40 |
| 167 | Rb 56 | 0.0080 0.0184 0.0000 | 0.54 | 2.732 | 37 |
| 168 | Rb 56 | 0.0021 0.0046 0.0194 | 0.54 | 2.553 | 33 |
| 169 | Tl 57 | 0.0200 0.0000 0.0000 | 0.30 | 1.737 | 29 |
| 170 | Tl 57 | 0.0080 0.0184 0.0000 | 0.49 | 2.465 | 34 |
| 171 | Tl 57 | 0.0021 0.0046 0.0194 | 0.33 | 1.877 | 29 |
| 172 | Tl 58 | 0.0200 0.0000 0.0000 | 0.28 | 1.675 | 29 |
| 173 | Tl 58 | 0.0080 0.0184 0.0000 | 0.45 | 2.185 | 31 |
| 174 | Tl 58 | 0.0021 0.0046 0.0194 | 0.40 | 1.822 | 32 |
| 175 | Tl 59 | 0.0200 0.0000 0.0000 | 0.43 | 1.858 | 30 |
| 176 | Tl 59 | 0.0080 0.0184 0.0000 | 0.51 | 2.574 | 33 |
| 177 | Tl 59 | 0.0021 0.0046 0.0194 | 0.46 | 2.087 | 38 |
| 178 | Tl 60 | 0.0200 0.0000 0.0000 | 0.26 | 1.602 | 32 |
| 179 | Tl 60 | 0.0080 0.0184 0.0000 | 0.43 | 2.189 | 29 |
| 180 | Tl 60 | 0.0021 0.0046 0.0194 | 0.39 | 1.700 | 28 |
| 181 | Cl 1 | −0.0200 0.0000 0.0000 | 1.03 | 5.203 | 36 |
| 182 | Cl 1 | −0.0080 −0.0184 0.0000 | 0.92 | 4.524 | 36 |
| 183 | Cl 1 | −0.0021 −0.0046 −0.0194 | 1.17 | 5.379 | 30 |
| 184 | Cl 2 | −0.0200 0.0000 0.0000 | 0.99 | 5.090 | 34 |
| 185 | Cl 2 | −0.0080 −0.0184 0.0000 | 0.93 | 4.690 | 34 |
| 186 | Cl 2 | −0.0021 −0.0046 −0.0194 | 1.08 | 5.206 | 34 |
| 187 | Cl 3 | −0.0200 0.0000 0.0000 | 1.08 | 5.328 | 32 |
| 188 | Cl 3 | −0.0080 −0.0184 0.0000 | 0.92 | 4.656 | 29 |
| 189 | Cl 3 | −0.0021 −0.0046 −0.0194 | 0.96 | 5.063 | 36 |
| 190 | Cl 4 | −0.0200 0.0000 0.0000 | 1.01 | 4.984 | 32 |
| 191 | Cl 4 | −0.0080 −0.0184 0.0000 | 0.96 | 4.672 | 34 |
| 192 | Cl 4 | −0.0021 −0.0046 −0.0194 | 1.02 | 5.488 | 29 |
| 193 | Cl 5 | −0.0200 0.0000 0.0000 | 1.00 | 5.015 | 35 |
| 194 | Cl 5 | −0.0080 −0.0184 0.0000 | 1.09 | 5.440 | 33 |
| 195 | Cl 5 | −0.0021 −0.0046 −0.0194 | 0.68 | 3.402 | 35 |
| 196 | Cl 6 | −0.0200 0.0000 0.0000 | 0.99 | 4.874 | 35 |
| 197 | Cl 6 | −0.0080 −0.0184 0.0000 | 1.03 | 5.340 | 34 |
| 198 | Cl 6 | −0.0021 −0.0046 −0.0194 | 0.76 | 3.332 | 33 |
| 199 | Cl 7 | −0.0200 0.0000 0.0000 | 1.00 | 5.075 | 36 |
| 200 | Cl 7 | −0.0080 −0.0184 0.0000 | 1.12 | 5.588 | 40 |
| 201 | Cl 7 | −0.0021 −0.0046 −0.0194 | 0.81 | 3.820 | 30 |
| 202 | Cl 8 | −0.0200 0.0000 0.0000 | 1.02 | 5.095 | 30 |
| 203 | Cl 8 | −0.0080 −0.0184 0.0000 | 1.06 | 5.334 | 33 |
| 204 | Cl 8 | −0.0021 −0.0046 −0.0194 | 0.55 | 3.253 | 36 |
| 205 | Cl 9 | −0.0200 0.0000 0.0000 | 0.64 | 3.323 | 37 |
| 206 | Cl 9 | −0.0080 −0.0184 0.0000 | 0.51 | 2.765 | 34 |
| 207 | Cl 9 | −0.0021 −0.0046 −0.0194 | 1.07 | 5.219 | 30 |
| 208 | Cl 10 | −0.0200 0.0000 0.0000 | 0.51 | 3.217 | 30 |
| 209 | Cl 10 | −0.0080 −0.0184 0.0000 | 0.54 | 2.705 | 40 |
| 210 | Cl 10 | −0.0021 −0.0046 −0.0194 | 1.11 | 5.443 | 31 |
| 211 | Cl 11 | −0.0200 0.0000 0.0000 | 0.62 | 3.217 | 39 |
| 212 | Cl 11 | −0.0080 −0.0184 0.0000 | 0.51 | 2.750 | 30 |
| 213 | Cl 11 | −0.0021 −0.0046 −0.0194 | 1.07 | 5.557 | 34 |
| 214 | Cl 12 | −0.0200 0.0000 0.0000 | 0.61 | 3.090 | 39 |
| 216 | Cl 12 | −0.0021 −0.0046 −0.0194 | 1.03 | 5.013 | 36 |
| 217 | Cl 13 | −0.0200 0.0000 0.0000 | 1.04 | 5.171 | 35 |
| 218 | Cl 13 | −0.0080 −0.0184 0.0000 | 0.92 | 4.468 | 32 |
| 219 | Cl 13 | −0.0021 −0.0046 −0.0194 | 1.10 | 5.342 | 33 |
| 220 | Cl 14 | −0.0200 0.0000 0.0000 | 1.00 | 5.028 | 33 |
| 221 | Cl 14 | −0.0080 −0.0184 0.0000 | 0.90 | 4.513 | 29 |
| 222 | Cl 14 | −0.0021 −0.0046 −0.0194 | 1.10 | 5.344 | 30 |
| 223 | Cl 15 | −0.0200 0.0000 0.0000 | 1.05 | 5.194 | 32 |
| 225 | Cl 15 | −0.0021 −0.0046 −0.0194 | 1.00 | 4.981 | 32 |
| 226 | Cl 16 | −0.0200 0.0000 0.0000 | 1.03 | 5.120 | 40 |
| 227 | Cl 16 | −0.0080 −0.0184 0.0000 | 0.94 | 4.665 | 37 |
| 228 | Cl 16 | −0.0021 −0.0046 −0.0194 | 1.02 | 5.354 | 33 |
| 229 | Cl 17 | −0.0200 0.0000 0.0000 | 0.97 | 4.802 | 30 |
| 230 | Cl 17 | −0.0080 −0.0184 0.0000 | 1.12 | 5.504 | 33 |
| 231 | Cl 17 | −0.0021 −0.0046 −0.0194 | 0.65 | 3.376 | 40 |
| 232 | Cl 18 | −0.0200 0.0000 0.0000 | 1.07 | 5.207 | 36 |
| 233 | Cl 18 | −0.0080 −0.0184 0.0000 | 1.13 | 5.574 | 35 |
| 234 | Cl 18 | −0.0021 −0.0046 −0.0194 | 0.84 | 3.502 | 30 |
| 235 | Cl 19 | −0.0200 0.0000 0.0000 | 0.97 | 4.758 | 34 |
| 236 | Cl 19 | −0.0080 −0.0184 0.0000 | 1.11 | 5.419 | 35 |
| 237 | Cl 19 | −0.0021 −0.0046 −0.0194 | 0.76 | 3.628 | 29 |
| 238 | Cl 20 | −0.0200 0.0000 0.0000 | 1.06 | 5.168 | 40 |
| 239 | Cl 20 | −0.0080 −0.0184 0.0000 | 1.09 | 5.434 | 33 |
| 240 | Cl 20 | −0.0021 −0.0046 −0.0194 | 0.62 | 3.616 | 35 |
| 241 | Cl 21 | −0.0200 0.0000 0.0000 | 0.60 | 3.514 | 34 |
| 242 | Cl 21 | −0.0080 −0.0184 0.0000 | 0.55 | 2.877 | 32 |
| 243 | Cl 21 | −0.0021 −0.0046 −0.0194 | 1.13 | 5.499 | 34 |
| 244 | Cl 22 | −0.0200 0.0000 0.0000 | 0.71 | 3.298 | 32 |
| 245 | Cl 22 | −0.0080 −0.0184 0.0000 | 0.58 | 2.816 | 33 |
| 246 | Cl 22 | −0.0021 −0.0046 −0.0194 | 1.11 | 5.405 | 33 |
| 247 | Cl 23 | −0.0200 0.0000 0.0000 | 0.66 | 3.360 | 33 |
| 248 | Cl 23 | −0.0080 −0.0184 0.0000 | 0.54 | 2.828 | 30 |
| 249 | Cl 23 | −0.0021 −0.0046 −0.0194 | 1.10 | 5.656 | 33 |
| 250 | Cl 24 | −0.0200 0.0000 0.0000 | 0.63 | 3.059 | 35 |
| 251 | Cl 24 | −0.0080 −0.0184 0.0000 | 0.56 | 2.735 | 33 |
| 252 | Cl 24 | −0.0021 −0.0046 −0.0194 | 1.08 | 5.434 | 36 |
| 253 | Cl 25 | −0.0200 0.0000 0.0000 | 1.03 | 5.114 | 34 |
| 254 | Cl 25 | −0.0080 −0.0184 0.0000 | 0.91 | 4.583 | 35 |
| 255 | Cl 25 | −0.0021 −0.0046 −0.0194 | 1.09 | 5.321 | 33 |
| 257 | Cl 26 | −0.0080 −0.0184 0.0000 | 0.93 | 4.634 | 36 |
| 258 | Cl 26 | −0.0021 −0.0046 −0.0194 | 1.10 | 5.463 | 30 |
| 259 | Cl 27 | −0.0200 0.0000 0.0000 | 1.04 | 5.182 | 37 |
| 260 | Cl 27 | −0.0080 −0.0184 0.0000 | 0.93 | 4.645 | 36 |
| 261 | Cl 27 | −0.0021 −0.0046 −0.0194 | 0.99 | 5.132 | 32 |
| 262 | Cl 28 | −0.0200 0.0000 0.0000 | 0.96 | 5.118 | 30 |
| 263 | Cl 28 | −0.0080 −0.0184 0.0000 | 0.94 | 4.683 | 32 |
| 264 | Cl 28 | −0.0021 −0.0046 −0.0194 | 1.03 | 5.444 | 29 |
| 265 | Cl 29 | −0.0200 0.0000 0.0000 | 0.94 | 4.804 | 36 |
| 266 | Cl 29 | −0.0080 −0.0184 0.0000 | 1.05 | 5.280 | 29 |
| 267 | Cl 29 | −0.0021 −0.0046 −0.0194 | 0.63 | 3.351 | 33 |
| 268 | Cl 30 | −0.0200 0.0000 0.0000 | 1.10 | 5.246 | 31 |
| 269 | Cl 30 | −0.0080 −0.0184 0.0000 | 1.10 | 5.480 | 30 |
| 270 | Cl 30 | −0.0021 −0.0046 −0.0194 | 0.88 | 3.621 | 33 |
| 271 | Cl 31 | −0.0200 0.0000 0.0000 | 0.98 | 4.983 | 31 |
| 272 | Cl 31 | −0.0080 −0.0184 0.0000 | 1.05 | 5.362 | 33 |
| 273 | Cl 31 | −0.0021 −0.0046 −0.0194 | 0.69 | 3.290 | 35 |
| 274 | Cl 32 | −0.0200 0.0000 0.0000 | 1.08 | 5.279 | 36 |
| 275 | Cl 32 | −0.0080 −0.0184 0.0000 | 1.10 | 5.425 | 40 |
| 276 | Cl 32 | −0.0021 −0.0046 −0.0194 | 0.58 | 3.321 | 38 |
| 277 | Cl 33 | −0.0200 0.0000 0.0000 | 0.60 | 3.007 | 34 |
| 278 | Cl 33 | −0.0080 −0.0184 0.0000 | 0.52 | 2.761 | 30 |
| 279 | Cl 33 | −0.0021 −0.0046 −0.0194 | 1.08 | 5.141 | 36 |
| 280 | Cl 34 | −0.0200 0.0000 0.0000 | 0.62 | 3.381 | 29 |
| 281 | Cl 34 | −0.0080 −0.0184 0.0000 | 0.50 | 2.686 | 34 |
| 282 | Cl 34 | −0.0021 −0.0046 −0.0194 | 1.12 | 5.413 | 34 |
| 283 | Cl 35 | −0.0200 0.0000 0.0000 | 0.69 | 3.215 | 39 |
| 284 | Cl 35 | −0.0080 −0.0184 0.0000 | 0.56 | 2.741 | 37 |
| 286 | Cl 36 | −0.0200 0.0000 0.0000 | 0.73 | 3.230 | 35 |
| 287 | Cl 36 | −0.0080 −0.0184 0.0000 | 0.54 | 2.651 | 33 |
| 288 | Cl 36 | −0.0021 −0.0046 −0.0194 | 1.00 | 4.954 | 32 |
| 289 | K 37 | −0.0200 0.0000 0.0000 | 0.34 | 1.788 | 28 |
| 290 | K 37 | −0.0080 −0.0184 0.0000 | 0.42 | 2.075 | 35 |
| 291 | K 37 | −0.0021 −0.0046 −0.0194 | 0.32 | 1.613 | 33 |
| 292 | K 38 | −0.0200 0.0000 0.0000 | 0.36 | 1.882 | 34 |
| 293 | K 38 | −0.0080 −0.0184 0.0000 | 0.51 | 2.365 | 29 |
| 294 | K 38 | −0.0021 −0.0046 −0.0194 | 0.40 | 1.737 | 29 |
| 295 | K 39 | −0.0200 0.0000 0.0000 | 0.39 | 2.168 | 35 |
| 296 | K 39 | −0.0080 −0.0184 0.0000 | 0.46 | 2.370 | 34 |
| 297 | K 39 | −0.0021 −0.0046 −0.0194 | 0.40 | 1.774 | 28 |
| 298 | K 40 | −0.0200 0.0000 0.0000 | 0.41 | 1.829 | 33 |
| 299 | K 40 | −0.0080 −0.0184 0.0000 | 0.46 | 2.241 | 29 |
| 300 | K 40 | −0.0021 −0.0046 −0.0194 | 0.35 | 1.633 | 34 |
| 301 | V 41 | −0.0200 0.0000 0.0000 | 1.77 | 8.284 | 34 |
| 302 | V 41 | −0.0080 −0.0184 0.0000 | 1.79 | 8.878 | 28 |
| 303 | V 41 | −0.0021 −0.0046 −0.0194 | 1.84 | 9.305 | 29 |
| 304 | V 42 | −0.0200 0.0000 0.0000 | 1.54 | 8.343 | 31 |
| 305 | V 42 | −0.0080 −0.0184 0.0000 | 1.84 | 9.112 | 31 |
| 306 | V 42 | −0.0021 −0.0046 −0.0194 | 1.90 | 9.188 | 30 |
| 307 | V 43 | −0.0200 0.0000 0.0000 | 1.86 | 8.473 | 34 |
| 308 | V 43 | −0.0080 −0.0184 0.0000 | 1.83 | 8.979 | 29 |
| 309 | V 43 | −0.0021 −0.0046 −0.0194 | 1.91 | 9.312 | 30 |
| 310 | V 44 | −0.0200 0.0000 0.0000 | 1.55 | 8.281 | 37 |
| 311 | V 44 | −0.0080 −0.0184 0.0000 | 1.82 | 9.056 | 28 |
| 312 | V 44 | −0.0021 −0.0046 −0.0194 | 1.76 | 9.156 | 30 |
| 313 | V 45 | −0.0200 0.0000 0.0000 | 1.75 | 8.242 | 33 |
| 314 | V 45 | −0.0080 −0.0184 0.0000 | 1.77 | 8.945 | 32 |
| 315 | V 45 | −0.0021 −0.0046 −0.0194 | 1.88 | 9.509 | 29 |
| 316 | V 46 | −0.0200 0.0000 0.0000 | 1.55 | 8.366 | 29 |
| 317 | V 46 | −0.0080 −0.0184 0.0000 | 1.82 | 9.060 | 29 |
| 318 | V 46 | −0.0021 −0.0046 −0.0194 | 1.92 | 9.401 | 28 |
| 319 | V 47 | −0.0200 0.0000 0.0000 | 1.79 | 8.295 | 32 |
| 320 | V 47 | −0.0080 −0.0184 0.0000 | 1.76 | 8.842 | 31 |
| 321 | V 47 | −0.0021 −0.0046 −0.0194 | 1.88 | 9.039 | 31 |
| 322 | V 48 | −0.0200 0.0000 0.0000 | 1.58 | 8.490 | 30 |
| 323 | V 48 | −0.0080 −0.0184 0.0000 | 1.79 | 9.034 | 30 |
| 324 | V 48 | −0.0021 −0.0046 −0.0194 | 1.86 | 9.410 | 35 |
| 325 | V 49 | −0.0200 0.0000 0.0000 | 1.76 | 8.416 | 29 |
| 326 | V 49 | −0.0080 −0.0184 0.0000 | 1.81 | 9.151 | 34 |
| 327 | V 49 | −0.0021 −0.0046 −0.0194 | 1.79 | 9.212 | 29 |
| 328 | V 50 | −0.0200 0.0000 0.0000 | 1.53 | 8.328 | 29 |
| 329 | V 50 | −0.0080 −0.0184 0.0000 | 1.81 | 9.063 | 29 |
| 330 | V 50 | −0.0021 −0.0046 −0.0194 | 1.85 | 9.000 | 28 |
| 331 | V 51 | −0.0200 0.0000 0.0000 | 1.78 | 8.217 | 29 |
| 332 | V 51 | −0.0080 −0.0184 0.0000 | 1.80 | 9.005 | 31 |
| 333 | V 51 | −0.0021 −0.0046 −0.0194 | 1.87 | 9.248 | 31 |
| 334 | V 52 | −0.0200 0.0000 0.0000 | 1.56 | 8.512 | 33 |
| 335 | V 52 | −0.0080 −0.0184 0.0000 | 1.85 | 9.261 | 32 |
| 336 | V 52 | −0.0021 −0.0046 −0.0194 | 1.83 | 9.372 | 34 |
| 337 | Rb 53 | −0.0200 0.0000 0.0000 | 0.49 | 2.273 | 33 |
| 338 | Rb 53 | −0.0080 −0.0184 0.0000 | 0.55 | 2.707 | 32 |
| 339 | Rb 53 | −0.0021 −0.0046 −0.0194 | 0.49 | 2.501 | 36 |
| 340 | Rb 54 | −0.0200 0.0000 0.0000 | 0.47 | 2.439 | 32 |
| 341 | Rb 54 | −0.0080 −0.0184 0.0000 | 0.55 | 2.731 | 35 |
| 342 | Rb 54 | −0.0021 −0.0046 −0.0194 | 0.51 | 2.709 | 33 |
| 343 | Rb 55 | −0.0200 0.0000 0.0000 | 0.52 | 2.507 | 29 |
| 344 | Rb 55 | −0.0080 −0.0184 0.0000 | 0.56 | 2.983 | 33 |
| 345 | Rb 55 | −0.0021 −0.0046 −0.0194 | 0.51 | 2.571 | 33 |
| 346 | Rb 56 | −0.0200 0.0000 0.0000 | 0.31 | 2.343 | 30 |
| 347 | Rb 56 | −0.0080 −0.0184 0.0000 | 0.56 | 2.729 | 33 |
| 348 | Rb 56 | −0.0021 −0.0046 −0.0194 | 0.50 | 2.623 | 35 |
| 349 | Tl 57 | −0.0200 0.0000 0.0000 | 0.40 | 1.719 | 31 |
| 350 | Tl 57 | −0.0080 −0.0184 0.0000 | 0.50 | 2.463 | 30 |
| 351 | Tl 57 | −0.0021 −0.0046 −0.0194 | 0.43 | 1.853 | 33 |
| 352 | Tl 58 | −0.0200 0.0000 0.0000 | 0.38 | 1.636 | 28 |
| 353 | Tl 58 | −0.0080 −0.0184 0.0000 | 0.44 | 2.213 | 29 |
| 354 | Tl 58 | −0.0021 −0.0046 −0.0194 | 0.33 | 1.795 | 35 |
| 355 | Tl 59 | −0.0200 0.0000 0.0000 | 0.33 | 1.869 | 32 |
| 356 | Tl 59 | −0.0080 −0.0184 0.0000 | 0.51 | 2.563 | 31 |
| 357 | Tl 59 | −0.0021 −0.0046 −0.0194 | 0.39 | 2.132 | 33 |
| 358 | Tl 60 | −0.0200 0.0000 0.0000 | 0.38 | 1.567 | 35 |
| 359 | Tl 60 | −0.0080 −0.0184 0.0000 | 0.46 | 2.201 | 29 |
| 360 | Tl 60 | −0.0021 −0.0046 −0.0194 | 0.30 | 1.724 | 36 |

## The run that the report quotes

```
DAV:  28    -0.813586005938E+03    0.35945E-04   -0.11242E-04 20685   0.466E-02    0.382E-01
DAV:  29    -0.813585997345E+03    0.85935E-05   -0.12911E-04 20205   0.349E-02    0.423E-01
DAV:  30    -0.813585985019E+03    0.12325E-04   -0.20155E-05 15915   0.220E-02    0.344E-01
DAV:  31    -0.813585980240E+03    0.47792E-05   -0.72927E-05 18330   0.247E-02    0.117E-01
DAV:  32    -0.813585976567E+03    0.36733E-05   -0.15492E-05 14835   0.189E-02    0.841E-02
DAV:  33    -0.813585971112E+03    0.54543E-05   -0.54797E-06 10965   0.124E-02    0.343E-02
DAV:  34    -0.813585969573E+03    0.15391E-05   -0.40361E-06 10125   0.113E-02
   1 F= -.81358597E+03 E0= -.81358597E+03  d E =-.136981E-37  mag=    36.0001
```

```
  FREE ENERGIE OF THE ION-ELECTRON SYSTEM (eV)
  ---------------------------------------------------
  free  energy   TOTEN  =      -813.58596957 eV

  energy  without entropy=     -813.58596957  energy(sigma->0) =     -813.58596957
 POSITION                                       TOTAL-FORCE (eV/Angst)
 -----------------------------------------------------------------------------------
      6.04990      2.51477      8.66733         0.003057     -0.001785      0.017900
      6.48805      4.38472      5.81129        -0.013947      0.008794      0.041848
      2.09769      4.24028     13.09190         0.001858     -0.000658     -0.004715
     10.43475      2.68119      1.43713        -0.000268      0.001277     -0.001088
      3.31051      3.72302      7.23370         0.019946      0.011722      0.017414
      9.23227      3.20982      7.28841         0.002612     -0.003706      0.007329
     11.83331     12.36530     14.51354        -0.001939      0.001003      0.002551
      5.21672      4.94521      0.05655         0.001429     -0.001904     -0.008570
      8.15336      1.65409      4.26955         0.000785     -0.002907     -0.000342
      4.39147      5.30688     10.19106        -0.031317      0.016742      0.078999
      4.11977      3.39511      3.00243        -0.002202     -0.000578     -0.002612
      8.47243      3.57087     11.51997        -0.001928      0.001021     -0.000490
      9.07343      9.44820      8.66575         0.000610      0.000381      0.004235
      9.49914     11.30758      5.81696        -0.002005     -0.000578     -0.000219
      5.08879     11.16055     13.10740         0.001344     -0.000889     -0.002457
     13.42284      9.60678      1.44156        -0.000986      0.001246     -0.001303
      6.31483     10.61301      7.21557        -0.001637      0.001464     -0.002519
     12.25469     10.13201      7.22412         0.002827     -0.000634      0.007822
      8.76782      5.43077      0.02556        -0.000659      0.000950      0.001901
      3.69347      1.48271      0.03372         0.002832     -0.000226     -0.007012
     11.21394      8.49723      4.30569        -0.005194      0.002300      0.000176
      7.36697     12.21489     10.18771         0.001852      0.000538      0.004346
      7.05074     10.29885      3.01358        -0.000845      0.000045     -0.001291
     11.39755     10.48071     11.57374        -0.000148      0.000439     -0.001469
      7.56274      5.97934      8.67073         0.016344      0.008694      0.020531
      8.00841      7.85020      5.81231        -0.001251      0.001412      0.000038
      3.59301      7.70766     13.10321         0.001660     -0.001299     -0.005299
     11.92781      6.13551      1.44947        -0.000847     -0.000351     -0.001385
      4.83322      7.17245      7.17345         0.001624     -0.002004      0.012425
     10.73616      6.63519      7.26364         0.002748     -0.000482      0.009096
      7.28562      1.99668      0.01961        -0.002773      0.000109      0.001342
      6.68753      8.41080      0.03294         0.002711     -0.000762     -0.006672
      9.62213      5.05160      4.26724         0.001655      0.000776      0.000220
      5.95242      8.75053     10.20789        -0.002714     -0.002538      0.004636
      5.55505      6.82895      3.04068         0.002223      0.000368     -0.002236
      9.91292      6.98267     11.53339         0.002479     -0.001507     -0.000927
      7.15012      4.11062      2.54242        -0.001009      0.000355      0.003763
      3.16901      5.77965      4.75801         0.001270     -0.001588      0.002980
      4.68946      9.31373      4.74627        -0.001692      0.001112      0.001384
     10.85275      4.54130      9.74560        -0.000661     -0.002749     -0.003263
     13.89759     13.52765     13.73306         0.005181     -0.002496      0.000737
      3.14390      3.78552      0.80616        -0.006347      0.003523      0.005935
      5.37543      4.88070      8.02964         0.012507     -0.055056     -0.185164
      7.18099      2.03957      6.47064        -0.009349      0.013718     -0.004937
     12.38422     10.05485     13.75294         0.005018     -0.002972      0.000873
      1.62415      0.32309      0.80623        -0.005980      0.002998      0.004248
      8.36480     11.80126      8.00349         0.006523      0.001234     -0.001515
     10.19752      8.95058      6.46598        -0.005766      0.002892     -0.002506
     10.89153      6.59311     13.73624         0.004414     -0.002855      0.000432
      4.63228      7.24421      0.82232        -0.006571      0.002764      0.004043
      6.88909      8.32913      8.00507         0.006790      0.002535     -0.004359
      8.67345      5.48992      6.46566        -0.013670     -0.003355     -0.008010
      5.31860      2.85172     12.00642         0.002063     -0.003466      0.002003
      5.68658      0.60440      2.53676        -0.001148      0.001050      0.001460
     12.33639      8.06345      9.73665        -0.000762      0.002345     -0.002161
      8.68495      7.55386      2.52970        -0.001163      0.000385      0.000698
     13.85360     11.47840      9.80320         0.002228     -0.000428      0.000304
      8.35890      9.71870     11.99492         0.002644     -0.000532     -0.001688
      1.68446      2.36606      4.72243        -0.002011      0.002519      0.000009
      6.87166      6.30464     11.97823         0.007554      0.001598      0.002531
 -----------------------------------------------------------------------------------
    total drift:                                0.003422     -0.001435      0.000788
```

## Frequencies at the wave vectors that the supercell holds, in THz

Further known sources of error: the phonons' missing dipole–dipole term.
